# Thermoelectric transport: Na9CaCu9Hg6Pd2Br36, polymorph S11

The nominal charges in Na9CaCu9Hg6Pd2Br36 are Na +1, Ca +2, Cu +1, Hg +2, Pd +2 and Br -1.

Flat bands
The holes and the electrons of S11 have a mass over 30, so a band's Seebeck coefficient doesn't apply to them.

No power factor or zT
Neither is given for holes and electrons, since their scattering wasn't calculated.

The formal Seebeck coefficients, which aren't tabulated here, come from sums over the bands. These sums stopped too short a way from the chemical potential, and so left out some carriers at light dopings. With them, the worst values change as follows, in μV/K, and their neighbours by less: +747 (holes, 900 K, 10¹⁷ per cm³, with the rate following the density of states) becomes +628.
